# Thermoelectric transport: CrGaPRu3O9, polymorph S32

The nominal charges in CrGaPRu3O9 are Cr +3, Ga +3, P +3, Ru +3 and O -2.

Seebeck coefficient from the bands alone at 300 K, by net doping, for S32 with a gap of 0.50 eV, across which heat excites carriers that cancel in it, in μV/K (VASP, r²SCAN+U without spin–orbit coupling; BoltzTraP2; ± is the largest change with a tenth of the k-points left out)
| State | Carriers | 10¹⁸ per cm³ | 10¹⁹ | 10²⁰ | 10¹⁹, with the rate following the density of states |
| --- | --- | --- | --- | --- | --- |
| S32 | holes (too heavy for band transport) | +729 | +532 ± 1 | +333 | +503 |
| S32 | electrons (too heavy for band transport) | −607 | −410 ± 1 | −216 | −367 |

Spins
U − J is 2.3 eV on Cr d, as fixed by matching HSE06's moment in this compound; 1.2 eV on Ru d, as fixed by matching half of HSE06's gap in this compound. The moments were started parallel, which needn't be the lowest order, and the cell ended with 8.0 μB. That state is kept at every temperature. That parts the two spins' edges by 9 meV for holes and 151 meV for electrons. Once heat disorders the moments both spins would count alike, which can double a band's effective density of states and add up to (k/e) ln 2 to the size of its Seebeck coefficient.

No power factor or zT
Neither is given for holes and electrons, since their scattering wasn't calculated.
